# A molecule's splitting by DFT for F1-1: KRbTa3AuO9

Its self-consistent runs, the preliminary ones and those for corrections included. Energies and band edges depend on the cutoff and k-points, and different programs and functionals share no zero. A gap that is reported also takes in k-points off these meshes
| Program | Functional | Cutoff (eV) | Cell | Å³/atom | k-points | Energy (eV) | Band edges on its mesh (eV) | Pressure (GPa) | Largest force (eV/Å) |
| --- | --- | --- | --- | --- | --- | --- | --- | --- | --- |
| Our DFT code | r2scan | 500 | Rb4K4Au4Ta12O36 | 15.566 | 7 | −211800.83688 | 7.8807 10.2820 | 0.795 | 0.2374 |
| Our DFT code | r2scan | 500 | Rb4K4Au4Ta12O36 | 15.793 | 7 | −211800.89184 | 7.6950 10.1134 | −0.002 | 0.0077 |
| Our DFT code | r2scan | 500 | Rb4K4Au4Ta12O36 | 15.793 | 26 | −211800.89177 | 7.6967 10.1180 | −0.002 | 0.0078 |
| Our DFT code | r2scan | 500 | K4Au4Rb4O36Ta12 | 48.269 | 4 | −211788.80989 | −1.2467 −0.0562 | 0.162 | 4.2914 |
| Our DFT code | r2scan | 500 | K4Au4Rb4O36Ta12 | 48.269 | 4 | −211789.27052 | −1.1486 0.0655 | −0.100 | 3.7743 |
| Our DFT code | r2scan | 500 | O1H2 | 650.000 | 1 | −600.36901 | −7.5530 −0.3188 | −0.000 | 0.0027 |
| Our DFT code | r2scan | 500 | K4Au4Rb4O37Ta12H2 | 45.971 | 4 | −212391.16920 | −0.8814 0.1152 | −0.076 | 3.5582 |
| Our DFT code | r2scan | 500 | K4Au4Rb4O36Ta12 | 48.269 | 4 | −211789.27052 | −1.1486 0.0655 | −0.100 | 3.7744 |
| Our DFT code | r2scan | 500 | K4Au4Rb4O37Ta12H2 | 45.971 | 4 | −212390.54432 | −0.8292 0.1645 | −0.095 | 3.6208 |
| Our DFT code | r2scan | 500 | K4Au4Rb4O37Ta12H2 | 45.971 | 4 | −212391.09967 | −0.8568 0.0688 | −0.145 | 3.6483 |
| Our DFT code | r2scan | 500 | K4Au4Rb4O37Ta12H2 | 45.971 | 4 | −212391.17834 | −0.9072 0.0961 | −0.115 | 3.5608 |
| Our DFT code | r2scan | 500 | K4Au4Rb4O37Ta12H2 | 45.971 | 4 | −212391.19377 | −0.9227 0.1112 | −0.098 | 3.4944 |
| Our DFT code | r2scan | 500 | K4Au4Rb4O37Ta12H2 | 45.971 | 4 | −212391.19568 | −0.9275 0.1394 | −0.093 | 3.4916 |
| Our DFT code | r2scan | 500 | K4Au4Rb4O37Ta12H2 | 45.971 | 4 | −212391.19480 | −0.9265 0.1187 | −0.081 | 3.5008 |
| Our DFT code | r2scan | 500 | K4Au4Rb4O37Ta12H2 | 45.971 | 4 | −212391.19663 | −0.9194 0.0615 | −0.064 | 3.5520 |
| Our DFT code | r2scan | 500 | K4Au4Rb4O37Ta12H2 | 45.971 | 4 | −212389.71272 | −0.9942 0.1985 | −0.111 | 3.7573 |
| Our DFT code | r2scan | 500 | K4Au4Rb4O37Ta12H2 | 45.971 | 4 | −212389.76203 | −0.9112 0.2652 | −0.115 | 3.7495 |
| Our DFT code | r2scan | 500 | K4Au4Rb4O37Ta12H2 | 45.971 | 4 | −212389.88295 | −0.8116 0.3411 | −0.122 | 3.7414 |
| Our DFT code | r2scan | 500 | K4Au4Rb4O37Ta12H2 | 45.971 | 4 | −212390.09581 | −0.7093 0.4237 | −0.125 | 3.6891 |
| Our DFT code | r2scan | 500 | K4Au4Rb4O37Ta12H2 | 45.971 | 4 | −212390.22274 | −0.6315 0.4990 | −0.111 | 3.5509 |
| Our DFT code | r2scan | 500 | K4Au4Rb4O37Ta12H2 | 45.971 | 4 | −212390.23465 | −0.6021 0.5303 | −0.067 | 3.5255 |
| Our DFT code | r2scan | 500 | K4Au4Rb4O37Ta12H2 | 45.971 | 4 | −212390.23614 | −0.6192 0.5165 | −0.055 | 3.5346 |
| Our DFT code | r2scan | 500 | K4Au4Rb4O37Ta12H2 | 45.971 | 4 | −212390.63500 | −0.6872 0.4899 | −0.185 | 3.5950 |
| Our DFT code | r2scan | 500 | K4Au4Rb4O37Ta12H2 | 45.971 | 4 | −212390.86807 | −0.8346 0.3444 | −0.137 | 3.5661 |
| Our DFT code | r2scan | 500 | K4Au4Rb4O37Ta12H2 | 45.971 | 4 | −212391.11187 | −0.9413 0.2174 | −0.110 | 3.6429 |
| Our DFT code | r2scan | 500 | K4Au4Rb4O37Ta12H2 | 45.971 | 4 | −212391.19197 | −0.9804 0.1465 | −0.093 | 3.7772 |
| Our DFT code | r2scan | 500 | K4Au4Rb4O37Ta12H2 | 45.971 | 4 | −212391.16368 | −0.9525 0.1928 | −0.089 | 3.8874 |
| Our DFT code | r2scan | 500 | K4Au4Rb4O37Ta12H2 | 45.971 | 4 | −212391.14655 | −0.9590 0.1802 | −0.090 | 3.9827 |
| Our DFT code | r2scan | 500 | K4Au4Rb4O37Ta12H2 | 45.971 | 4 | −212391.18712 | −1.0383 0.0763 | −0.079 | 4.0874 |
| Our DFT code | r2scan | 500 | K4Au4Rb4O37Ta12H2 | 45.971 | 4 | −212390.93401 | −0.9599 0.2111 | −0.065 | 3.8870 |
| Our DFT code | r2scan | 500 | K4Au4Rb4O37Ta12H2 | 45.971 | 4 | −212391.14834 | −0.9747 0.2236 | −0.090 | 3.8994 |
| Our DFT code | r2scan | 500 | K4Au4Rb4O37Ta12H2 | 45.971 | 4 | −212391.12879 | −1.0004 0.1900 | −0.098 | 3.8921 |
| Our DFT code | r2scan | 500 | K4Au4Rb4O37Ta12H2 | 45.971 | 4 | −212391.17567 | −0.9953 0.1920 | −0.103 | 3.9582 |
| Our DFT code | r2scan | 500 | K4Au4Rb4O37Ta12H2 | 45.971 | 4 | −212391.15897 | −0.9831 0.2051 | −0.121 | 3.9286 |
| Our DFT code | r2scan | 500 | K4Au4Rb4O37Ta12H2 | 45.971 | 4 | −212391.17546 | −0.9944 0.1936 | −0.111 | 3.9106 |
| Our DFT code | r2scan | 500 | K4Au4Rb4O37Ta12H2 | 45.971 | 4 | −212391.15925 | −0.9871 0.2045 | −0.099 | 3.9399 |
| Our DFT code | r2scan | 500 | K4Au4Rb4O37Ta12H2 | 45.971 | 4 | −212391.17449 | −0.9877 0.2000 | −0.112 | 3.9315 |
| Our DFT code | r2scan | 500 | K4Au4Rb4O37Ta12H2 | 45.971 | 4 | −212391.16708 | −0.9941 0.1937 | −0.114 | 3.9114 |
| Our DFT code | r2scan | 500 | K4Au4Rb4O37Ta12H2 | 45.971 | 4 | −212391.17926 | −0.9968 0.1922 | −0.104 | 3.9338 |
| Our DFT code | r2scan | 500 | K4Au4Rb4O37Ta12H2 | 45.971 | 4 | −212391.17819 | −0.9875 0.2002 | −0.113 | 3.9170 |
| Our DFT code | r2scan | 500 | K4Au4Rb4O37Ta12H2 | 45.971 | 4 | −212391.18015 | −0.9929 0.1960 | −0.107 | 3.9246 |
| Our DFT code | r2scan | 500 | K4Au4Rb4O37Ta12H2 | 45.971 | 4 | −212391.18159 | −1.0052 0.1823 | −0.110 | 3.9514 |
| Our DFT code | r2scan | 500 | K4Au4Rb4O37Ta12H2 | 45.971 | 4 | −212389.71181 | −0.9720 0.2179 | −0.111 | 3.7559 |
| Our DFT code | r2scan | 500 | K4Au4Rb4O37Ta12H2 | 45.971 | 4 | −212389.76091 | −0.9116 0.2648 | −0.114 | 3.7506 |
| Our DFT code | r2scan | 500 | K4Au4Rb4O37Ta12H2 | 45.971 | 4 | −212389.84971 | −0.8343 0.3237 | −0.120 | 3.7457 |
| Our DFT code | r2scan | 500 | K4Au4Rb4O37Ta12H2 | 45.971 | 4 | −212389.97227 | −0.7554 0.3866 | −0.109 | 3.7364 |
| Our DFT code | r2scan | 500 | K4Au4Rb4O37Ta12H2 | 45.971 | 4 | −212390.02781 | −0.7020 0.4346 | −0.107 | 3.7399 |
| Our DFT code | r2scan | 500 | K4Au4Rb4O37Ta12H2 | 45.971 | 4 | −212389.93574 | −0.6956 0.4503 | −0.068 | 3.8166 |
| Our DFT code | r2scan | 500 | K4Au4Rb4O37Ta12H2 | 45.971 | 4 | −212390.00291 | −0.7157 0.4447 | −0.103 | 3.9161 |
| Our DFT code | r2scan | 500 | K4Au4Rb4O37Ta12H2 | 45.971 | 4 | −212390.01221 | −0.7396 0.4196 | −0.105 | 4.0223 |
| Our DFT code | r2scan | 500 | K4Au4Rb4O37Ta12H2 | 45.971 | 4 | −212390.05219 | −0.7507 0.3768 | −0.119 | 4.1134 |
| Our DFT code | r2scan | 500 | K4Au4Rb4O37Ta12H2 | 45.971 | 4 | −212390.14892 | −0.7591 0.3290 | −0.130 | 4.2432 |
| Our DFT code | r2scan | 500 | K4Au4Rb4O37Ta12H2 | 45.971 | 4 | −212390.36010 | −0.7301 0.2858 | −0.184 | 4.2448 |
| Our DFT code | r2scan | 500 | K4Au4Rb4O37Ta12H2 | 45.971 | 4 | −212390.61373 | −0.9053 0.2120 | −0.167 | 4.6017 |
| Our DFT code | r2scan | 500 | K4Au4Rb4O37Ta12H2 | 45.971 | 4 | −212390.75158 | −0.9130 0.1381 | −0.067 | 4.6788 |
| Our DFT code | r2scan | 500 | K4Au4Rb4O37Ta12H2 | 45.971 | 4 | −212390.84694 | −0.7499 0.0265 | −0.058 | 4.5641 |
| Our DFT code | r2scan | 500 | K4Au4Rb4O37Ta12H2 | 45.971 | 4 | −212390.09236 | −0.6949 0.5096 | −0.148 | 3.5613 |
| Our DFT code | r2scan | 500 | K4Au4Rb4O37Ta12H2 | 45.971 | 4 | −212390.07491 | −0.7134 0.5190 | −0.246 | 3.3167 |
| Our DFT code | r2scan | 500 | K4Au4Rb4O37Ta12H2 | 45.971 | 4 | −212390.30787 | −0.6850 0.5376 | −0.190 | 3.2806 |
| Our DFT code | r2scan | 500 | K4Au4Rb4O37Ta12H2 | 45.971 | 4 | −212390.37236 | −0.6699 0.5395 | −0.147 | 3.2380 |
| Our DFT code | r2scan | 500 | K4Au4Rb4O37Ta12H2 | 45.971 | 4 | −212390.40912 | −0.6675 0.5589 | −0.144 | 3.1918 |
| Our DFT code | r2scan | 500 | K4Au4Rb4O37Ta12H2 | 45.971 | 4 | −212390.42458 | −0.6684 0.5591 | −0.057 | 3.1965 |
| Our DFT code | r2scan | 500 | K4Au4Rb4O37Ta12H2 | 45.971 | 4 | −212390.45634 | −0.6902 0.5307 | −0.076 | 3.2382 |
| Our DFT code | r2scan | 500 | K4Au4Rb4O37Ta12H2 | 45.971 | 4 | −212390.44520 | −0.6891 0.5326 | −0.105 | 3.2836 |
| Our DFT code | r2scan | 500 | K4Au4Rb4O37Ta12H2 | 45.971 | 4 | −212390.47034 | −0.6841 0.5363 | −0.090 | 3.2767 |
| Our DFT code | r2scan | 500 | K4Au4Rb4O37Ta12H2 | 45.971 | 4 | −212390.47806 | −0.7083 0.5071 | −0.080 | 3.2254 |
| Our DFT code | r2scan | 500 | K4Au4Rb4O37Ta12H2 | 45.971 | 4 | −212390.46722 | −0.7117 0.5055 | −0.083 | 3.2397 |
| Our DFT code | r2scan | 500 | K4Au4Rb4O37Ta12H2 | 45.971 | 4 | −212390.37062 | −0.7286 0.4867 | −0.077 | 3.2533 |
| Our DFT code | r2scan | 500 | K4Au4Rb4O37Ta12H2 | 45.971 | 4 | −212390.39028 | −0.7173 0.5094 | −0.082 | 3.2519 |
| Our DFT code | r2scan | 500 | K4Au4Rb4O37Ta12H2 | 45.971 | 4 | −212390.36307 | −0.7221 0.5017 | −0.108 | 3.3026 |
| Our DFT code | r2scan | 500 | K4Au4Rb4O37Ta12H2 | 45.971 | 4 | −212390.21649 | −0.7203 0.5056 | −0.113 | 3.3607 |
| Our DFT code | r2scan | 500 | K4Au4Rb4O37Ta12H2 | 45.971 | 4 | −212390.14181 | −0.7373 0.4929 | −0.125 | 3.3341 |
| Our DFT code | r2scan | 500 | K4Au4Rb4O37Ta12H2 | 45.971 | 4 | −212390.22365 | −0.7265 0.5000 | −0.140 | 3.2780 |
| Our DFT code | r2scan | 500 | K4Au4Rb4O37Ta12H2 | 45.971 | 4 | −212390.06355 | −0.7476 0.4786 | −0.211 | 3.3315 |
| Our DFT code | r2scan | 500 | K4Au4Rb4O37Ta12H2 | 45.971 | 4 | −212390.04013 | −0.7411 0.4756 | −0.210 | 3.3198 |
| Our DFT code | r2scan | 500 | K4Au4Rb4O37Ta12H2 | 45.971 | 4 | −212390.00280 | −0.7270 0.4842 | −0.207 | 3.3480 |
| Our DFT code | r2scan | 500 | K4Au4Rb4O37Ta12H2 | 45.971 | 4 | −212390.00748 | −0.7377 0.4723 | −0.140 | 3.3657 |
| Our DFT code | r2scan | 500 | K4Au4Rb4O37Ta12H2 | 45.971 | 4 | −212389.71302 | −0.9646 0.2247 | −0.111 | 3.7551 |
| Our DFT code | r2scan | 500 | K4Au4Rb4O37Ta12H2 | 45.971 | 4 | −212389.76348 | −0.9059 0.2697 | −0.114 | 3.7497 |
| Our DFT code | r2scan | 500 | K4Au4Rb4O37Ta12H2 | 45.971 | 4 | −212389.85585 | −0.8329 0.3250 | −0.120 | 3.7427 |
| Our DFT code | r2scan | 500 | K4Au4Rb4O37Ta12H2 | 45.971 | 4 | −212390.01578 | −0.7453 0.3927 | −0.124 | 3.7304 |
| Our DFT code | r2scan | 500 | K4Au4Rb4O37Ta12H2 | 45.971 | 4 | −212390.16589 | −0.7087 0.4389 | −0.128 | 3.8009 |
| Our DFT code | r2scan | 500 | K4Au4Rb4O37Ta12H2 | 45.971 | 4 | −212390.15980 | −0.7386 0.4357 | −0.115 | 3.8783 |
| Our DFT code | r2scan | 500 | K4Au4Rb4O37Ta12H2 | 45.971 | 4 | −212390.13405 | −0.7908 0.4132 | −0.107 | 3.9724 |
| Our DFT code | r2scan | 500 | K4Au4Rb4O37Ta12H2 | 45.971 | 4 | −212390.11379 | −0.8067 0.3945 | −0.094 | 4.1015 |
| Our DFT code | r2scan | 500 | K4Au4Rb4O37Ta12H2 | 45.971 | 4 | −212390.15350 | −0.7908 0.3532 | −0.107 | 4.2159 |
| Our DFT code | r2scan | 500 | K4Au4Rb4O37Ta12H2 | 45.971 | 4 | −212390.28697 | −0.7760 0.3156 | −0.153 | 4.0675 |
| Our DFT code | r2scan | 500 | K4Au4Rb4O37Ta12H2 | 45.971 | 4 | −212390.48795 | −0.8572 0.2235 | −0.152 | 4.4726 |
| Our DFT code | r2scan | 500 | K4Au4Rb4O37Ta12H2 | 45.971 | 4 | −212390.71208 | −1.0093 0.1523 | −0.106 | 4.6586 |
| Our DFT code | r2scan | 500 | K4Au4Rb4O37Ta12H2 | 45.971 | 4 | −212390.74322 | −0.9084 0.0881 | −0.051 | 4.6617 |
| Our DFT code | r2scan | 500 | K4Au4Rb4O37Ta12H2 | 45.971 | 4 | −212390.83030 | −0.8717 −0.0117 | −0.022 | 4.6418 |
| Our DFT code | r2scan | 500 | K4Au4Rb4O37Ta12H2 | 45.971 | 4 | −212390.16786 | −0.9008 0.3402 | −0.178 | 3.7518 |
| Our DFT code | r2scan | 500 | K4Au4Rb4O37Ta12H2 | 45.971 | 4 | −212390.23512 | −0.8815 0.3514 | −0.155 | 3.5954 |
| Our DFT code | r2scan | 500 | K4Au4Rb4O37Ta12H2 | 45.971 | 4 | −212390.29634 | −0.7838 0.4088 | −0.065 | 3.4489 |
| Our DFT code | r2scan | 500 | K4Au4Rb4O37Ta12H2 | 45.971 | 4 | −212390.38302 | −0.7897 0.4233 | −0.079 | 3.3386 |
| Our DFT code | r2scan | 500 | K4Au4Rb4O37Ta12H2 | 45.971 | 4 | −212390.41097 | −0.7658 0.4677 | −0.104 | 3.2647 |
| Our DFT code | r2scan | 500 | K4Au4Rb4O37Ta12H2 | 45.971 | 4 | −212390.40491 | −0.7869 0.4352 | −0.086 | 3.2558 |
| Our DFT code | r2scan | 500 | K4Au4Rb4O37Ta12H2 | 45.971 | 4 | −212390.38766 | −0.7993 0.4186 | −0.087 | 3.2657 |
| Our DFT code | r2scan | 500 | K4Au4Rb4O37Ta12H2 | 45.971 | 4 | −212390.39653 | −0.7934 0.4298 | −0.093 | 3.2724 |
| Our DFT code | r2scan | 500 | K4Au4Rb4O37Ta12H2 | 45.971 | 4 | −212390.38915 | −0.8034 0.4153 | −0.102 | 3.2541 |
| Our DFT code | r2scan | 500 | K4Au4Rb4O37Ta12H2 | 45.971 | 4 | −212390.38819 | −0.8018 0.4193 | −0.094 | 3.2437 |
| Our DFT code | r2scan | 500 | K4Au4Rb4O37Ta12H2 | 45.971 | 4 | −212390.38423 | −0.8044 0.4141 | −0.098 | 3.2545 |
| Our DFT code | r2scan | 500 | K4Au4Rb4O37Ta12H2 | 45.971 | 4 | −212390.38184 | −0.8018 0.4134 | −0.102 | 3.2324 |
| Our DFT code | r2scan | 500 | K4Au4Rb4O37Ta12H2 | 45.971 | 4 | −212390.38188 | −0.8041 0.4095 | −0.100 | 3.2508 |
| Our DFT code | r2scan | 500 | K4Au4Rb4O37Ta12H2 | 45.971 | 4 | −212390.37958 | −0.8094 0.4024 | −0.100 | 3.2620 |
| Our DFT code | r2scan | 500 | K4Au4Rb4O37Ta12H2 | 45.971 | 4 | −212390.37543 | −0.8008 0.4049 | −0.093 | 3.2714 |
| Our DFT code | r2scan | 500 | K4Au4Rb4O37Ta12H2 | 45.971 | 4 | −212390.37811 | −0.8128 0.3953 | −0.102 | 3.2706 |
| Our DFT code | r2scan | 500 | K4Au4Rb4O37Ta12H2 | 45.971 | 4 | −212390.37773 | −0.8231 0.3840 | −0.102 | 3.2856 |
| Our DFT code | r2scan | 500 | K4Au4Rb4O37Ta12H2 | 45.971 | 4 | −212390.38022 | −0.8324 0.3800 | −0.106 | 3.2971 |
| Our DFT code | r2scan | 500 | K4Au4Rb4O37Ta12H2 | 45.971 | 4 | −212390.38172 | −0.8352 0.3792 | −0.102 | 3.3115 |
| Our DFT code | r2scan | 500 | K4Au4Rb4O37Ta12H2 | 45.971 | 4 | −212390.38348 | −0.8332 0.3826 | −0.109 | 3.3028 |
| Our DFT code | r2scan | 500 | K4Au4Rb4O37Ta12H2 | 45.971 | 4 | −212390.38455 | −0.8360 0.3806 | −0.109 | 3.3081 |
| Our DFT code | r2scan | 500 | K4Au4Rb4O37Ta12H2 | 45.971 | 4 | −212390.38682 | −0.8528 0.3633 | −0.116 | 3.3385 |
| Our DFT code | r2scan | 500 | K4Au4Rb4O37Ta12H2 | 45.971 | 4 | −212389.69925 | −0.9675 0.2235 | −0.110 | 3.7569 |
| Our DFT code | r2scan | 500 | K4Au4Rb4O37Ta12H2 | 45.971 | 4 | −212389.74467 | −0.9271 0.2889 | −0.154 | 3.5962 |
| Our DFT code | r2scan | 500 | K4Au4Rb4O37Ta12H2 | 45.971 | 4 | −212389.83673 | −0.8342 0.3905 | −0.201 | 3.3991 |
| Our DFT code | r2scan | 500 | K4Au4Rb4O37Ta12H2 | 45.971 | 4 | −212390.07506 | −0.7220 0.4979 | −0.263 | 3.2116 |
| Our DFT code | r2scan | 500 | K4Au4Rb4O37Ta12H2 | 45.971 | 4 | −212390.43725 | −0.6630 0.5369 | −0.231 | 3.1170 |
| Our DFT code | r2scan | 500 | K4Au4Rb4O37Ta12H2 | 45.971 | 4 | −212390.62675 | −0.6629 0.5092 | −0.129 | 3.2639 |
| Our DFT code | r2scan | 500 | K4Au4Rb4O37Ta12H2 | 45.971 | 4 | −212390.64349 | −0.6627 0.4859 | −0.094 | 3.3070 |
| Our DFT code | r2scan | 500 | K4Au4Rb4O37Ta12H2 | 45.971 | 4 | −212390.68436 | −0.6778 0.4644 | −0.096 | 3.3315 |
| Our DFT code | r2scan | 500 | K4Au4Rb4O37Ta12H2 | 45.971 | 4 | −212390.73435 | −0.7094 0.4216 | −0.091 | 3.3681 |
| Our DFT code | r2scan | 500 | K4Au4Rb4O37Ta12H2 | 45.971 | 4 | −212390.80123 | −0.7302 0.3853 | −0.096 | 3.3999 |
| Our DFT code | r2scan | 500 | K4Au4Rb4O37Ta12H2 | 45.971 | 4 | −212390.90112 | −0.7543 0.3433 | −0.105 | 3.4327 |
| Our DFT code | r2scan | 500 | K4Au4Rb4O37Ta12H2 | 45.971 | 4 | −212391.04682 | −0.8024 0.2651 | −0.102 | 3.4607 |
| Our DFT code | r2scan | 500 | K4Au4Rb4O37Ta12H2 | 45.971 | 4 | −212391.16008 | −0.8123 0.2155 | −0.082 | 3.4860 |
| Our DFT code | r2scan | 500 | K4Au4Rb4O37Ta12H2 | 45.971 | 4 | −212391.18350 | −0.8831 0.1592 | −0.078 | 3.5280 |
| Our DFT code | r2scan | 500 | K4Au4Rb4O37Ta12H2 | 45.971 | 4 | −212391.25423 | −0.9799 0.0909 | −0.084 | 3.5789 |
| Our DFT code | r2scan | 500 | K4Au4Rb4O37Ta12H2 | 45.971 | 4 | −212391.28594 | −1.0041 0.1307 | −0.090 | 3.4615 |
| Our DFT code | r2scan | 500 | K4Au4Rb4O37Ta12H2 | 45.971 | 4 | −212391.28595 | −1.0046 0.1298 | −0.090 | 3.4606 |
| Our DFT code | r2scan | 500 | K4Au4Rb4O37Ta12H2 | 45.971 | 4 | −212391.21451 | −0.8813 0.0359 | −0.083 | 3.5643 |
| Our DFT code | r2scan | 500 | K4Au4Rb4O37Ta12H2 | 45.971 | 4 | −212391.19487 | −0.9272 0.1186 | −0.081 | 3.5006 |
| Our DFT code | r2scan | 500 | K4Au4Rb4O36Ta12 | 48.269 | 4 | −211789.27067 | −1.1496 0.0655 | −0.100 | 3.7741 |
| Our DFT code | r2scan | 500 | K4Au4Rb4O36Ta12 | 48.269 | 4 | −211789.78720 | −0.8555 0.2552 | −0.211 | 4.0357 |
| Our DFT code | r2scan | 500 | K4Au4Rb4O36Ta12 | 48.269 | 4 | −211789.78733 | −0.8556 0.2551 | −0.211 | 4.0356 |
